# A search for the whole electrode reaction for S2: Si3Ge3C10Se2S2N20F20

Its self-consistent runs, the preliminary ones and those for corrections included. Energies and band edges depend on the cutoff and k-points, and different programs and functionals share no zero
| Program | Functional | Cutoff (eV) | Cell | Å³/atom | k-points | Energy (eV) | Pressure (GPa) | Largest force (eV/Å) |
| --- | --- | --- | --- | --- | --- | --- | --- | --- |
| VASP | r2scan+rvv10 (spin) | 500 | N4 | 22.291 | 15 | −36.05273 |  | 0.8849 |
| VASP | r2scan+rvv10 | 600 | N4 | 20.298 | 9 | −36.10098 | 0.019 | 0.0264 |
| VASP | r2scan+rvv10 | 600 | N4 | 20.020 | 9 | −36.10134 | 0.048 | 0.0305 |
| VASP | r2scan+rvv10 | 600 | N4 | 20.020 | 39 | −36.10165 | −0.016 | 0.0299 |
| VASP | r2scan+rvv10 (spin) | 500 | Ge2F8 | 12.204 | 14 | −74.95175 |  | 0.1596 |
| VASP | r2scan+rvv10 | 600 | Ge2F8 | 11.506 | 12 | −74.97485 | 0.079 | 0.0029 |
| VASP | r2scan+rvv10 | 600 | Ge2F8 | 11.506 | 42 | −74.97567 | 0.035 | 0.0038 |
| VASP | r2scan+rvv10 (spin) | 500 | Si1F4 | 17.475 | 8 | −36.79527 |  | 0.0254 |
| VASP | r2scan+rvv10 | 600 | Si1F4 | 14.416 | 7 | −36.85606 | 0.001 | 0.0049 |
| VASP | r2scan+rvv10 | 600 | Si1F4 | 14.459 | 8 | −36.85616 | −0.000 | 0.0004 |
| VASP | r2scan+rvv10 | 600 | Si1F4 | 14.459 | 20 | −36.85610 | −0.087 | 0.0003 |
| VASP | r2scan+rvv10 (spin) | 500 | Ge2S4 | 24.378 | 8 | −60.55473 |  | 0.0582 |
| VASP | r2scan+rvv10 | 600 | Ge2S4 | 23.320 | 6 | −60.57655 | 0.040 | 0.0013 |
| VASP | r2scan+rvv10 | 600 | Ge2S4 | 23.320 | 22 | −60.57772 | 0.098 | 0.0071 |
| VASP | r2scan+rvv10 (spin) | 500 | Ge1F4 | 15.865 | 8 | −37.29475 |  | 0.1978 |
| VASP | r2scan+rvv10 | 600 | Ge1F4 | 14.602 | 7 | −37.30974 | −0.041 | 0.0002 |
| VASP | r2scan+rvv10 | 600 | Ge1F4 | 14.602 | 20 | −37.30936 | −0.008 | 0.0012 |
| VASP | r2scan+rvv10 (spin) | 500 | C3Li4 | 9.617 | 24 | −46.45957 |  | 0.2108 |
| VASP | r2scan+rvv10 | 600 | C3Li4 | 9.740 | 20 | −46.55154 | −0.030 | 0.0244 |
| VASP | r2scan+rvv10 | 600 | C3Li4 | 9.740 | 93 | −46.55101 | −0.198 | 0.0260 |
| VASP | r2scan+rvv10 (spin) | 500 | Li1F1 | 8.176 | 20 | −13.27824 |  | 0.0000 |
| VASP | r2scan+rvv10 | 600 | Li1F1 | 7.865 | 16 | −13.28396 | 0.098 | 0.0000 |
| VASP | r2scan+rvv10 | 600 | Li1F1 | 7.865 | 56 | −13.28395 | −0.220 | 0.0000 |
| VASP | r2scan+rvv10 (spin) | 500 | Li30Ge8 | 15.769 | 3 | −242.70577 |  | 0.0355 |
| VASP | r2scan+rvv10 | 600 | Li30Ge8 | 15.877 | 4 | −242.95756 | 0.030 | 0.0120 |
| VASP | r2scan+rvv10 | 600 | Li30Ge8 | 15.877 | 10 | −242.91308 | −0.049 | 0.0188 |
| VASP | r2scan+rvv10 (spin) | 500 | Li2S1 | 15.193 | 10 | −20.48585 |  | 0.0000 |
| VASP | r2scan+rvv10 | 600 | Li2S1 | 15.218 | 8 | −20.48852 | 0.004 | 0.0000 |
| VASP | r2scan+rvv10 | 600 | Li2S1 | 15.218 | 22 | −20.49586 | −0.152 | 0.0000 |
| VASP | r2scan+rvv10 (spin) | 500 | Li2Se1 | 17.959 | 10 | −26.54861 |  | 0.0000 |
| VASP | r2scan+rvv10 | 600 | Li2Se1 | 17.710 | 8 | −26.54874 | −0.004 | 0.0000 |
| VASP | r2scan+rvv10 | 600 | Li2Se1 | 17.710 | 20 | −26.55889 | −0.231 | 0.0000 |
| VASP | r2scan+rvv10 (spin) | 500 | Li2C1N2 | 11.834 | 12 | −39.82736 |  | 0.2842 |
| VASP | r2scan+rvv10 | 600 | Li2C1N2 | 11.542 | 12 | −39.85808 | 0.038 | 0.0212 |
| VASP | r2scan+rvv10 | 600 | Li2C1N2 | 11.542 | 48 | −39.85804 | −0.118 | 0.0208 |
| VASP | r2scan+rvv10 (spin) | 500 | Si2N6Li10 | 8.797 | 14 | −128.48731 |  | 0.1232 |
| VASP | r2scan+rvv10 | 600 | Si2N6Li10 | 8.762 | 10 | −128.53514 | 0.004 | 0.0156 |
| VASP | r2scan+rvv10 | 600 | Si2N6Li10 | 8.762 | 46 | −128.53775 | 0.020 | 0.0164 |
